# The study of a defect in HSE06 for F1-1: SmMgScInF11

Its self-consistent runs, the preliminary ones and those for corrections included. Energies and band edges depend on the cutoff and k-points, and different programs and functionals share no zero. A gap that is reported also takes in k-points off these meshes
| Program | Functional | Cutoff (eV) | Cell | Å³/atom | k-points | Energy (eV) | Band edges on its mesh (eV) | Pressure (GPa) | Largest force (eV/Å) |
| --- | --- | --- | --- | --- | --- | --- | --- | --- | --- |
| VASP | r2scan (4f in the core) | 600 | Sm4Mg4Sc4In4F44 | 12.884 | 6 | −646.81914 |  | 0.994 | 0.0237 |
| VASP | r2scan (4f in the core) | 600 | Sm4Mg4Sc4In4F44 | 12.884 | 21 | −646.82124 |  | 1.006 | 0.0239 |
| VASP | r2scan (4f in the core) | 600 | Sm4Mg4Sc4In4F44 | 12.884 | 21 | −646.82125 |  | 1.020 | 0.0271 |
| Our DFT code | hse06 (4f in the core) | 500 | Sm4Mg4Sc4In4F44 | 12.884 | 4 | −90070.62493 | 1.6032 9.6421 |  |  |
| VASP | r2scan (4f in the core) | 600 | Sm4Mg4Sc4In4F44 | 12.884 | 12 | −646.82093 |  | 1.006 | 0.0237 |
| VASP | r2scan (4f in the core) | 420 | Sm4Mg4Sc4In4F44 | 12.884 | 12 | −636.63069 |  | −4.392 | 0.1586 |
| VASP | r2scan+rvv10 (4f in the core) | 420 | Sm4Mg4Sc4In4F44 | 12.884 | 12 | −621.59685 |  | −5.460 | 0.1654 |
| VASP | hse06 (4f in the core) | 420 | Sm4Mg4Sc4In4F44 | 12.884 | 2 | −432.47372 |  |  |  |
| Our DFT code | hse06 (4f in the core) | 500 | Sm4Mg4Sc4In4F44 | 12.884 | 2 | −90070.61287 | 1.5973 9.6434 |  |  |
| Our DFT code | pbesol (4f in the core) | 500 | Sm4Mg4Sc4In4F44 | 12.884 | 6 | −101824.52660 | 3.0819 8.5387 | 0.754 | 0.2212 |
| Our DFT code | pbesol (4f in the core) | 500 | Sm4Mg4Sc4In4F44 | 12.884 | 21 | −101824.52665 | 3.0822 8.5387 | 0.754 | 0.2212 |
| Our DFT code | pbesol (4f in the core) | 500 | Sm4Mg4Sc4In4F44 | 12.884 | 21 | −101824.52665 | 3.0822 8.5387 |  |  |
| Our DFT code | pbesol (4f in the core) | 500 | Sm4Mg4Sc4In4F44 | 12.884 | 8 | −101824.52660 | 3.0819 8.5387 |  |  |

Its other runs
| Program | Run | Functional | Cutoff or basis | Atoms | k-mesh | Charge | Energy (eV) | Levels round the gap (eV) |
| --- | --- | --- | --- | --- | --- | --- | --- | --- |
| VASP | supercell | pbesol | 300 eV | 120 | one point |  | −723.84132 | −1.183 −1.169 4.244 4.761 |
| VASP | supercell | pbesol | 300 eV | 119 | one point | +1 | −719.88573 | −1.173 −1.158 3.501 4.403 |
| VASP | supercell | pbesol | 300 eV | 119 | one point | +1 | −720.18588 | −1.182 −1.143 4.017 4.525 |
| VASP | supercell | pbesol | 300 eV | 119 | one point | +1 | −719.67904 | −1.116 −1.103 4.230 4.674 |
| VASP | supercell | pbesol | 300 eV | 119 | one point | -1 | −713.49074 | −0.241 2.395 4.224 4.620 |
| VASP | supercell | pbesol | 300 eV | 119 | one point | -1 | −713.49297 | −0.262 2.386 4.220 4.616 |
| VASP | supercell | pbesol | 300 eV | 119 | one point |  | −716.56713 | −0.846 2.997 4.290 4.679; −0.847 −0.798 3.665 4.347 |
| VASP | supercell | pbesol | 300 eV | 119 | one point |  | −716.56730 | −0.826 2.981 4.290 4.677; −0.821 −0.777 3.647 4.344 |
| VASP | supercell | pbesol | 300 eV | 119 | one point |  | −716.56609 | −0.849 2.984 4.290 4.681; −0.849 −0.801 3.657 4.346 |
| VASP | supercell | r2scan+rvv10 | 420 eV | 120 | one point |  | −1243.21959 | −1.625 −1.614 4.874 5.390 |
| VASP | supercell | r2scan+rvv10 | 420 eV | 119 | one point | +1 | −1238.28472 | −1.613 −1.581 4.624 5.177 |
| VASP | supercell | r2scan+rvv10 | 420 eV | 119 | one point | -1 | −1231.29018 | −0.695 2.151 4.848 5.269 |
| VASP | supercell | r2scan+rvv10 | 420 eV | 119 | one point |  | −1234.45007 | −1.271 2.720 4.899 5.304; −1.270 −1.222 3.984 4.951 |
| VASP | supercell | pbesol | 300 eV | 120 | one point |  | −723.82857 | −1.169 −1.161 4.246 4.763 |
| VASP | supercell | hse06 | 420 eV | 119 | one point | +1 | −860.05658 | −2.694 −2.663 5.069 5.641 |
| VASP | supercell | hse06 | 420 eV | 120 | one point |  | −864.95681 | −2.708 −2.695 5.305 5.891 |
| VASP | supercell | hse06 | 420 eV | 119 | one point |  | −856.01395 | −2.319 2.430 5.319 5.778; −2.312 −2.269 4.375 5.382 |
| VASP | supercell | hse06 | 420 eV | 119 | one point | -1 | −852.74985 | −1.737 1.835 5.268 5.732 |

Further known sources of error: the PAW files or their frozen cores; a numerical error that none of the above covers.
